# A search for hops corrected by DFT for S1: Mg3TeI10

Its self-consistent runs
| Program | Functional | Cutoff (eV) | Cell | Å³/atom | k-points | Energy (eV) | Pressure (GPa) | Largest force (eV/Å) |
| --- | --- | --- | --- | --- | --- | --- | --- | --- |
| VASP | r2scan+rvv10 (charge +2) | 600 | Mg13Te4I40 | 36.501 | 1 | −1181.78743 | −1.481 | 1.1520 |
| VASP | r2scan+rvv10 (charge +2) | 600 | Mg13Te4I40 | 36.501 | 1 | −1182.19310 | −1.506 | 0.8822 |
| VASP | r2scan+rvv10 (charge +2) | 600 | Mg13Te4I40 | 36.501 | 1 | −1182.39905 | −1.445 | 0.1632 |
| VASP | r2scan+rvv10 (charge +2) | 600 | Mg13Te4I40 | 36.501 | 1 | −1179.97701 | −1.150 | 0.9452 |
| VASP | r2scan+rvv10 (charge +2) | 600 | Mg13Te4I40 | 36.501 | 1 | −1180.33459 | −1.220 | 0.8935 |
| VASP | r2scan+rvv10 (charge +2) | 600 | Mg13Te4I40 | 36.501 | 1 | −1180.63038 | −1.252 | 0.7134 |
| VASP | r2scan+rvv10 (charge +2) | 600 | Mg13Te4I40 | 36.501 | 1 | −1180.80860 | −1.245 | 0.4624 |
| VASP | r2scan+rvv10 (charge +2) | 600 | Mg13Te4I40 | 36.501 | 1 | −1180.93377 | −1.239 | 0.3798 |
| VASP | r2scan+rvv10 (charge +2) | 600 | Mg13Te4I40 | 36.501 | 1 | −1181.01191 | −1.272 | 0.2795 |
| VASP | r2scan+rvv10 (charge +2) | 600 | Mg13Te4I40 | 36.501 | 1 | −1181.03926 | −1.226 | 0.2493 |
| VASP | r2scan+rvv10 (charge +2) | 600 | Mg13Te4I40 | 36.501 | 1 | −1181.07109 | −1.268 | 0.2154 |
| VASP | r2scan+rvv10 (charge +2) | 600 | Mg13Te4I40 | 36.501 | 1 | −1180.08512 | −1.270 | 1.0055 |
| VASP | r2scan+rvv10 (charge +2) | 600 | Mg13Te4I40 | 36.501 | 1 | −1180.62477 | −1.349 | 0.8185 |
| VASP | r2scan+rvv10 (charge +2) | 600 | Mg13Te4I40 | 36.501 | 1 | −1181.05236 | −1.369 | 0.8060 |
| VASP | r2scan+rvv10 (charge +2) | 600 | Mg13Te4I40 | 36.501 | 1 | −1181.40413 | −1.357 | 0.6203 |
| VASP | r2scan+rvv10 (charge +2) | 600 | Mg13Te4I40 | 36.501 | 1 | −1181.58189 | −1.292 | 0.3709 |
| VASP | r2scan+rvv10 (charge +2) | 600 | Mg13Te4I40 | 36.501 | 1 | −1181.60874 | −1.321 | 0.2571 |
| VASP | r2scan+rvv10 (charge +2) | 600 | Mg13Te4I40 | 36.501 | 1 | −1181.61879 | −1.300 | 0.3437 |
| VASP | r2scan+rvv10 (charge +2) | 600 | Mg13Te4I40 | 36.501 | 1 | −1181.57995 | −1.246 | 0.4821 |
| VASP | r2scan+rvv10 (charge +2) | 600 | Mg13Te4I40 | 36.501 | 1 | −1181.56821 | −1.284 | 0.3346 |
| VASP | r2scan+rvv10 (charge +2) | 600 | Mg13Te4I40 | 36.501 | 1 | −1181.57419 | −1.264 | 0.3612 |
| VASP | r2scan+rvv10 (charge +2) | 600 | Mg13Te4I40 | 36.501 | 1 | −1181.53272 | −1.224 | 0.5473 |
